# Phonons of S102 in DFT: CuBPbBr7

Calculated with VASP (r²SCAN+rVV10) and phonopy.

## The displacements

| Run | Atom | Displacement (Å) | Energy above the undisplaced cell (meV) | Restoring force over displacement (eV/Å²) | Electronic steps |
| --- | --- | --- | --- | --- | --- |
| 1 | B 1 | −0.0104 0.0171 0.0000 | 2.23 | 10.908 | 22 |
| 2 | B 1 | −0.0012 −0.0066 −0.0188 | 2.62 | 13.183 | 21 |
| 3 | B 1 | −0.0140 −0.0143 −0.0000 | 2.43 | 12.080 | 22 |
| 4 | Cu 5 | −0.0104 0.0171 0.0000 | 1.49 | 6.368 | 22 |
| 5 | Cu 5 | −0.0012 −0.0066 −0.0188 | 0.79 | 3.039 | 21 |
| 6 | Cu 5 | −0.0140 −0.0143 −0.0000 | 1.60 | 7.368 | 21 |
| 7 | Br 9 | −0.0104 0.0171 0.0000 | 1.63 | 9.225 | 22 |
| 8 | Br 9 | −0.0012 −0.0066 −0.0188 | 0.95 | 4.524 | 21 |
| 9 | Br 9 | −0.0140 −0.0143 −0.0000 | 1.57 | 7.366 | 21 |
| 10 | Br 13 | −0.0104 0.0171 0.0000 | 1.30 | 6.087 | 21 |
| 11 | Br 13 | −0.0012 −0.0066 −0.0188 | 1.25 | 7.003 | 21 |
| 12 | Br 13 | −0.0140 −0.0143 −0.0000 | 0.93 | 4.579 | 21 |
| 13 | Br 17 | −0.0104 0.0171 0.0000 | 0.68 | 3.248 | 21 |
| 14 | Br 17 | −0.0012 −0.0066 −0.0188 | 0.88 | 4.601 | 22 |
| 15 | Br 17 | −0.0140 −0.0143 −0.0000 | 2.20 | 11.923 | 21 |
| 16 | Br 21 | −0.0104 0.0171 0.0000 | 0.79 | 4.747 | 21 |
| 17 | Br 21 | −0.0012 −0.0066 −0.0188 | 1.20 | 4.156 | 22 |
| 18 | Br 21 | −0.0140 −0.0143 −0.0000 | 0.93 | 4.271 | 22 |
| 19 | Br 25 | −0.0104 0.0171 0.0000 | 0.82 | 4.166 | 22 |
| 20 | Br 25 | −0.0012 −0.0066 −0.0188 | 0.74 | 3.310 | 21 |
| 21 | Br 25 | −0.0140 −0.0143 −0.0000 | 0.97 | 4.298 | 22 |
| 22 | Br 29 | −0.0104 0.0171 0.0000 | 0.87 | 4.741 | 21 |
| 23 | Br 29 | −0.0012 −0.0066 −0.0188 | 1.56 | 8.214 | 22 |
| 24 | Br 29 | −0.0140 −0.0143 −0.0000 | 0.69 | 3.179 | 22 |
| 25 | Br 33 | −0.0104 0.0171 0.0000 | 1.12 | 5.800 | 22 |
| 26 | Br 33 | −0.0012 −0.0066 −0.0188 | 0.51 | 2.799 | 21 |
| 27 | Br 33 | −0.0140 −0.0143 −0.0000 | 0.99 | 5.040 | 21 |
| 28 | Pb 37 | −0.0104 0.0171 0.0000 | 0.48 | 2.521 | 22 |
| 29 | Pb 37 | −0.0012 −0.0066 −0.0188 | 0.50 | 2.702 | 21 |
| 30 | Pb 37 | −0.0140 −0.0143 −0.0000 | 0.63 | 3.440 | 21 |
| 31 | B 1 | 0.0104 −0.0171 −0.0000 | 2.25 | 11.474 | 21 |
| 32 | B 1 | 0.0012 0.0066 0.0188 | 2.61 | 12.974 | 22 |
| 33 | B 1 | 0.0140 0.0143 0.0000 | 2.52 | 12.677 | 22 |
| 34 | Cu 5 | 0.0104 −0.0171 −0.0000 | 1.12 | 7.033 | 22 |
| 35 | Cu 5 | 0.0012 0.0066 0.0188 | 0.50 | 3.647 | 21 |
| 36 | Cu 5 | 0.0140 0.0143 0.0000 | 1.16 | 6.699 | 22 |
| 37 | Br 9 | 0.0104 −0.0171 −0.0000 | 1.92 | 8.543 | 22 |
| 38 | Br 9 | 0.0012 0.0066 0.0188 | 0.87 | 4.527 | 21 |
| 39 | Br 9 | 0.0140 0.0143 0.0000 | 1.42 | 7.559 | 21 |
| 40 | Br 13 | 0.0104 −0.0171 −0.0000 | 1.16 | 6.199 | 21 |
| 41 | Br 13 | 0.0012 0.0066 0.0188 | 1.52 | 6.830 | 22 |
| 42 | Br 13 | 0.0140 0.0143 0.0000 | 0.89 | 4.550 | 22 |
| 43 | Br 17 | 0.0104 −0.0171 −0.0000 | 0.63 | 3.323 | 21 |
| 44 | Br 17 | 0.0012 0.0066 0.0188 | 0.95 | 4.539 | 21 |
| 45 | Br 17 | 0.0140 0.0143 0.0000 | 2.40 | 11.129 | 22 |
| 46 | Br 21 | 0.0104 −0.0171 −0.0000 | 1.09 | 4.620 | 21 |
| 47 | Br 21 | 0.0012 0.0066 0.0188 | 0.49 | 4.322 | 21 |
| 48 | Br 21 | 0.0140 0.0143 0.0000 | 0.80 | 4.412 | 22 |
| 49 | Br 25 | 0.0104 −0.0171 −0.0000 | 0.83 | 4.095 | 22 |
| 50 | Br 25 | 0.0012 0.0066 0.0188 | 0.59 | 3.323 | 21 |
| 51 | Br 25 | 0.0140 0.0143 0.0000 | 0.83 | 4.698 | 21 |
| 52 | Br 29 | 0.0104 −0.0171 −0.0000 | 1.00 | 4.679 | 21 |
| 53 | Br 29 | 0.0012 0.0066 0.0188 | 1.63 | 7.736 | 21 |
| 54 | Br 29 | 0.0140 0.0143 0.0000 | 0.57 | 3.168 | 22 |
| 55 | Br 33 | 0.0104 −0.0171 −0.0000 | 1.13 | 5.473 | 22 |
| 56 | Br 33 | 0.0012 0.0066 0.0188 | 0.61 | 2.757 | 21 |
| 57 | Br 33 | 0.0140 0.0143 0.0000 | 1.07 | 5.270 | 21 |
| 58 | Pb 37 | 0.0104 −0.0171 −0.0000 | 0.53 | 2.535 | 22 |
| 59 | Pb 37 | 0.0012 0.0066 0.0188 | 0.58 | 2.706 | 22 |
| 60 | Pb 37 | 0.0140 0.0143 0.0000 | 0.71 | 3.243 | 22 |

## The run that the report quotes

```
DAV:  15    -0.684782559686E+03   -0.11999E-02   -0.54469E-03 10256   0.358E-01    0.896E-02
DAV:  16    -0.684782796262E+03   -0.23658E-03   -0.89418E-04  9816   0.131E-01    0.550E-02
DAV:  17    -0.684782875271E+03   -0.79010E-04   -0.27522E-04 10280   0.616E-02    0.427E-02
DAV:  18    -0.684782934596E+03   -0.59325E-04   -0.86331E-05  8152   0.812E-02    0.301E-02
DAV:  19    -0.684782947770E+03   -0.13174E-04   -0.45497E-05  9304   0.292E-02    0.124E-02
DAV:  20    -0.684782952642E+03   -0.48720E-05   -0.82808E-06  7408   0.104E-02    0.665E-03
DAV:  21    -0.684782953434E+03   -0.79206E-06   -0.16220E-06  4368   0.858E-03
   1 F= -.68478295E+03 E0= -.68478295E+03  d E =-.232349E-24  mag=     4.0000
```

```
  FREE ENERGIE OF THE ION-ELECTRON SYSTEM (eV)
  ---------------------------------------------------
  free  energy   TOTEN  =      -684.78295343 eV

  energy  without entropy=     -684.78295343  energy(sigma->0) =     -684.78295343
 POSITION                                       TOTAL-FORCE (eV/Angst)
 -----------------------------------------------------------------------------------
     -3.10525     -4.01328     -4.18929         0.016288      0.069320      0.253841
     -9.82281     -4.00120     -4.17021         0.002459      0.000756      0.002589
    -10.95611      0.55701     -5.64606        -0.001146     -0.000621      0.000157
     -4.23735      0.55157     -5.64631         0.000715      0.002868      0.005191
     -8.42691      0.71596     -0.38194         0.016489     -0.002800      0.010804
     -1.70815      0.71052     -0.38219         0.017199     -0.004173      0.008921
     -5.63325     -4.16559     -9.43457        -0.016587      0.002496     -0.012199
    -12.35201     -4.16015     -9.43433        -0.014996      0.004508     -0.012705
     -7.94538      2.39503     -4.18049        -0.007756     -0.024411     -0.027753
     -9.52475     -6.04823     -4.19235        -0.003946      0.008455     -0.002563
     -6.11478     -5.84466     -5.63602         0.002013     -0.008549      0.000979
     -4.53541      2.59860     -5.62417         0.001382     -0.008980      0.000587
     -4.57795     -3.59499     -2.87994         0.052848     -0.034243     -0.079877
    -11.29671     -3.58955     -2.87969         0.003263     -0.003145     -0.007616
     -9.48221      0.14536     -6.93658        -0.002726      0.002085      0.006525
     -2.76345      0.13992     -6.93683        -0.003320      0.000413      0.006590
     -6.51367      5.30071     -3.58343        -0.050069     -0.042243     -0.038545
     -8.09305     -3.14255     -3.59529        -0.006224     -0.007725     -0.001335
     -7.54649     -8.75035     -6.23309         0.005848      0.006138      0.000866
     -5.96711     -0.30708     -6.22123         0.003580      0.004673     -0.000659
     -8.28455     -8.57182     -1.86963        -0.003434      0.003951      0.016790
     -6.70517     -0.12856     -1.85778        -0.004209      0.007430      0.013291
     -5.77561      5.12219     -7.94689         0.000994     -0.006686     -0.012892
     -7.35499     -3.32108     -7.95874         0.002463     -0.007460     -0.014186
     -6.56681     -6.41975     -9.42168         0.003160      0.003032      0.003635
     -4.98743      2.02351     -9.40982         0.000241      0.001720      0.006292
     -7.49335      2.97012     -0.39484        -0.003018     -0.003337     -0.003387
     -9.07273     -5.47314     -0.40670        -0.004178     -0.001714     -0.001724
    -10.47689     -0.03912     -3.78005         0.001030      0.004357     -0.005293
     -3.75813     -0.04456     -3.78030        -0.000222      0.003191     -0.007634
     -3.58327     -3.41052     -6.03647        -0.028449      0.022351     -0.101604
    -10.30203     -3.40508     -6.03622        -0.000929     -0.004000      0.003159
     -2.79861     -1.52071     -0.25772        -0.001654     -0.001745     -0.001837
     -9.51738     -1.51527     -0.25748        -0.002615     -0.001286     -0.002765
    -11.26155     -1.92892     -9.55880         0.001703      0.000096      0.003630
     -4.54279     -1.93436     -9.55904         0.001861      0.001492      0.004121
     -7.01304     -5.94411     -2.42824         0.005747      0.009643     -0.004140
     -5.43367      2.49915     -2.41638         0.000464      0.011340     -0.001095
     -7.04712      2.49448     -7.38828         0.012662     -0.008181     -0.009602
     -8.62650     -5.94878     -7.40014         0.003067      0.000985      0.001441
 -----------------------------------------------------------------------------------
    total drift:                               -0.000187      0.000021     -0.000319
```

## Frequencies at the wave vectors that the supercell holds, in THz

(0.500, 0.500, 0.000): 0.76 0.87 0.91 1.00 1.05 1.25 1.26 1.31 1.33 1.45 1.52 1.59 1.65 1.83 1.84 1.91 1.97 2.04 2.11 2.17 2.17 2.22 2.25 2.35 2.53 2.54 2.70 2.87 3.19 3.22 3.25 3.32 3.57 3.66 3.71 3.83 3.90 4.07 4.23 4.33 4.89 4.91 4.97 4.99 5.03 5.07 5.16 5.28 6.10 6.21 6.75 6.78 7.18 7.18 15.80 16.08 17.54 17.78 18.28 18.35

Further known sources of error: the phonons' missing dipole–dipole term.
